# Phonons of Au in DFT: CoRe6Au

Calculated with VASP (r²SCAN+rVV10) and phonopy.

## The displacements

| Run | Atom | Displacement (Å) | Energy above the undisplaced cell (meV) | Restoring force over displacement (eV/Å²) | Electronic steps |
| --- | --- | --- | --- | --- | --- |
| 1 | Au 1 | 0.0000 0.0141 0.0141 | 1.24 | 6.183 | 9 |
| 2 | Au 1 | 0.0000 −0.0141 −0.0141 | 1.24 | 6.181 | 10 |

## The run that the report quotes

```
DAV:   3    -0.133439209895E+04   -0.16345E-01   -0.37658E-01 16048   0.277E+00    0.130E+00
DAV:   4    -0.133437063401E+04    0.21465E-01   -0.96396E-02 17616   0.197E+00    0.212E-01
DAV:   5    -0.133437126576E+04   -0.63175E-03   -0.30323E-03 15952   0.387E-01    0.895E-02
DAV:   6    -0.133437140109E+04   -0.13533E-03   -0.22532E-04 17944   0.941E-02    0.266E-02
DAV:   7    -0.133437142748E+04   -0.26391E-04   -0.17466E-05 13976   0.274E-02    0.846E-03
DAV:   8    -0.133437143106E+04   -0.35804E-05   -0.12098E-06  6456   0.103E-02    0.539E-03
DAV:   9    -0.133437143058E+04    0.48275E-06   -0.99063E-07  6040   0.744E-03
   1 F= -.13343714E+04 E0= -.13343495E+04  d E =-.439362E-01
```

```
  FREE ENERGIE OF THE ION-ELECTRON SYSTEM (eV)
  ---------------------------------------------------
  free  energy   TOTEN  =     -1334.37143058 eV

  energy  without entropy=    -1334.32749440  energy(sigma->0) =    -1334.34946249
 POSITION                                       TOTAL-FORCE (eV/Angst)
 -----------------------------------------------------------------------------------
      0.00000      0.01414      0.01414         0.000000     -0.087448     -0.087448
      0.00000      2.05057      2.05057         0.000000      0.029682      0.029682
      0.00000      4.10113      4.10113         0.000000      0.027061      0.027061
      2.05057      0.00000      2.05057         0.015487     -0.005299      0.012523
      2.05057      2.05057      4.10113        -0.000878      0.000623      0.001022
      2.05057      4.10113      6.15170        -0.016218      0.012293     -0.005271
      4.10113      0.00000      4.10113         0.016218     -0.005271      0.012293
      4.10113      2.05057      6.15170        -0.015487      0.012523     -0.005299
      4.10113      4.10113      8.20226         0.000878      0.001022      0.000623
      2.05057      2.05057      0.00000         0.015487      0.012523     -0.005299
      2.05057      4.10113      2.05057        -0.000878      0.001022      0.000623
      2.05057      6.15170      4.10113        -0.016218     -0.005271      0.012293
      4.10113      2.05057      2.05057         0.000813      0.000395      0.000395
      4.10113      4.10113      4.10113         0.000534      0.001087      0.001087
      4.10113      6.15170      6.15170         0.000768     -0.001310     -0.001310
      6.15170      2.05057      4.10113         0.000000     -0.003889     -0.003108
      6.15170      4.10113      6.15170        -0.000000      0.004179     -0.001026
      6.15170      6.15170      8.20226         0.000000     -0.001309      0.003730
      4.10113      4.10113      0.00000         0.016218      0.012293     -0.005271
      4.10113      6.15170      2.05057        -0.015487     -0.005299      0.012523
      4.10113      8.20226      4.10113         0.000878      0.000623      0.001022
      6.15170      4.10113      2.05057         0.000000     -0.003108     -0.003889
      6.15170      6.15170      4.10113        -0.000000     -0.001026      0.004179
      6.15170      8.20226      6.15170         0.000000      0.003730     -0.001309
      8.20226      4.10113      4.10113        -0.000534      0.001087      0.001087
      8.20226      6.15170      6.15170        -0.000768     -0.001310     -0.001310
      8.20226      8.20226      8.20226        -0.000813      0.000395      0.000395
 -----------------------------------------------------------------------------------
    total drift:                               -0.000000      0.000439      0.000439
```

## Frequencies at the wave vectors that the supercell holds, in THz

(0.000, 0.000, −0.333): 1.41 1.41 3.82

(0.333, −0.333, −0.333): 2.00 3.39 3.51

(0.000, −0.333, −0.333): 2.07 2.07 3.85
